# A search for the voltage window for F1-1: Mn2Cu2Sn2O9

Its self-consistent runs, the preliminary ones and those for corrections included. Energies and band edges depend on the program, functional, cutoff and k-points
| Program | Functional | Cutoff (eV) | Cell | Å³/atom | k-points | Energy (eV) | Pressure (GPa) | Largest force (eV/Å) |
| --- | --- | --- | --- | --- | --- | --- | --- | --- |
| VASP | r2scan+rvv10 (spin) | 500 | Sn2O4 | 12.091 | 15 | −83.33456 |  | 0.0493 |
| VASP | r2scan+rvv10 | 600 | Sn2O4 | 12.022 | 12 | −83.33614 | −0.017 | 0.0026 |
| VASP | r2scan+rvv10 | 600 | Sn2O4 | 12.022 | 42 | −83.34061 | 0.068 | 0.0047 |
| VASP | r2scan+rvv10 (spin) | 500 | O32Mn12Cu12 | 10.377 | 4 | −590.95398 |  | 0.3385 |
| VASP | r2scan+rvv10 (spin) | 600 | O32Mn12Cu12 | 9.955 | 4 | −592.22249 | 0.019 | 0.0120 |
| VASP | r2scan+rvv10 | 500 | O32Mn12Cu12 | 9.955 | 6 | −568.71748 |  | 0.2670 |
| VASP | r2scan+rvv10 (spin) | 500 | O32Mn12Cu12 | 9.955 | 6 | −592.10106 |  | 0.0236 |
| VASP | r2scan+rvv10 (spin) | 500 | O32Mn12Cu12 | 9.955 | 6 | −592.10105 |  | 0.0227 |
| VASP | r2scan+rvv10 (spin) | 500 | O32Mn12Cu12 | 9.955 | 6 | −592.10107 |  | 0.0237 |
| VASP | r2scan+rvv10 (spin) | 500 | O32Mn12Cu12 | 9.955 | 6 | −591.79950 |  | 0.0877 |
| VASP | r2scan+rvv10 (spin) | 500 | O32Mn12Cu12 | 11.360 | 4 | −585.77240 |  | 0.7540 |
| VASP | r2scan+rvv10 (spin) | 500 | O32Mn12Cu12 | 11.360 | 4 | −586.91173 |  | 0.6986 |
| VASP | r2scan+rvv10 (spin) | 500 | O32Mn12Cu12 | 11.360 | 6 | −586.24424 |  | 0.8192 |
| VASP | r2scan+rvv10 (spin) | 500 | O32Mn12Cu12 | 11.360 | 4 | −586.91172 |  | 0.6991 |
| VASP | r2scan+rvv10 (spin) | 600 | O32Mn12Cu12 | 9.955 | 10 | −592.21870 | −0.004 | 0.0129 |
| VASP | r2scan+rvv10 (spin) | 500 | Sn4Mn4O16 | 10.534 | 8 | −302.06195 |  | 0.0980 |
| VASP | r2scan+rvv10 (spin) | 600 | Sn4Mn4O16 | 10.446 | 8 | −302.14793 | 0.056 | 0.0059 |
| VASP | r2scan+rvv10 | 500 | Sn4Mn4O16 | 10.446 | 8 | −293.01858 |  | 0.5413 |
| VASP | r2scan+rvv10 (spin) | 500 | Sn4Mn4O16 | 10.446 | 8 | −302.07311 |  | 0.0203 |
| VASP | r2scan+rvv10 (spin) | 500 | Sn4Mn4O16 | 10.446 | 8 | −302.02545 |  | 0.0520 |
| VASP | r2scan+rvv10 (spin) | 500 | Sn4Mn4O16 | 10.446 | 8 | −302.06972 |  | 0.0242 |
| VASP | r2scan+rvv10 (spin) | 600 | Sn4Mn4O16 | 10.446 | 24 | −302.15065 | 0.192 | 0.0062 |
| VASP | r2scan+rvv10 (spin) | 500 | Cu2O2 | 10.677 | 42 | −35.73753 |  | 0.0055 |
| VASP | r2scan+rvv10 (spin) | 600 | Cu2O2 | 10.638 | 57 | −35.72753 | −0.045 | 0.0028 |
| VASP | r2scan+rvv10 | 500 | Cu2O2 | 10.638 | 86 | −35.61277 |  | 0.0047 |
| VASP | r2scan+rvv10 (spin) | 500 | Cu2O2 | 10.638 | 86 | −35.73979 |  | 0.0046 |
| VASP | r2scan+rvv10 (spin) | 500 | Cu2O2 | 10.638 | 86 | −35.78829 |  | 0.0045 |
| VASP | r2scan+rvv10 (spin) | 500 | Cu4O4 | 10.638 | 48 | −71.57900 |  | 0.0021 |
| VASP | r2scan+rvv10 (spin) | 500 | Cu4O4 | 10.638 | 48 | −71.57279 |  | 0.0023 |
| VASP | r2scan+rvv10 (spin) | 500 | Cu4O4 | 10.638 | 50 | −71.60524 |  | 0.1669 |
| VASP | r2scan+rvv10 (spin) | 500 | Cu2O2 | 10.638 | 95 | −35.73916 |  | 0.0037 |
| VASP | r2scan+rvv10 (spin) | 500 | Cu8O8 | 10.638 | 24 | −143.19536 |  | 0.0030 |
| VASP | r2scan+rvv10 (spin) | 500 | Cu4O4 | 10.638 | 44 | −71.63951 |  | 0.0031 |
| VASP | r2scan+rvv10 (spin) | 500 | Cu2O2 | 10.638 | 88 | −35.73870 |  | 0.0046 |
| VASP | r2scan+rvv10 (spin) | 600 | Cu4O4 | 10.656 | 21 | −71.61366 | 0.119 | 0.0061 |
| VASP | r2scan+rvv10 | 600 | Cu2O2 | 10.624 | 57 | −35.60778 | −0.084 | 0.0118 |
| VASP | r2scan+rvv10 (spin) | 600 | Cu4O4 | 10.656 | 58 | −71.61347 | −0.109 | 0.0073 |
| VASP | r2scan+rvv10 | 600 | Cu2O2 | 10.624 | 694 | −35.60685 | −0.073 | 0.0123 |
| VASP | r2scan+rvv10 (spin) | 500 | Mn16O24 | 10.415 | 4 | −453.12808 |  | 4.1524 |
| VASP | r2scan+rvv10 (spin) | 600 | Mn16O24 | 10.373 | 4 | −480.54114 | −0.032 | 0.0268 |
| VASP | r2scan+rvv10 (spin) | 500 | Mn16O24 | 10.373 | 7 | −478.94464 |  | 0.3847 |
| VASP | r2scan+rvv10 (spin) | 500 | Mn16O24 | 10.373 | 7 | −480.37011 |  | 0.0348 |
| VASP | r2scan+rvv10 (spin) | 500 | Mn16O24 | 10.373 | 14 | −479.34911 |  | 0.3765 |
| VASP | r2scan+rvv10 (spin) | 600 | Mn16O24 | 10.333 | 10 | −479.89229 | 0.032 | 0.0321 |
| VASP | r2scan+rvv10 (spin) | 600 | Mn16O24 | 10.373 | 11 | −480.52869 | −0.057 | 0.0256 |
| VASP | r2scan+rvv10 (spin) | 600 | Mn16O24 | 10.333 | 21 | −479.89229 | 0.032 | 0.0319 |
| VASP | r2scan+rvv10 (spin) | 500 | Sn12O24 | 12.013 | 6 | −499.65001 |  | 0.0406 |
| VASP | r2scan+rvv10 | 600 | Sn12O24 | 11.934 | 6 | −499.66321 | 0.078 | 0.0116 |
| VASP | r2scan+rvv10 | 600 | Sn12O24 | 11.934 | 18 | −499.67825 | 0.017 | 0.0098 |
| VASP | r2scan+rvv10 (spin) | 500 | Li2Mn3Cu1O8 | 9.713 | 10 | −140.54866 |  | 0.0606 |
| VASP | r2scan+rvv10 (spin) | 600 | Li2Mn3Cu1O8 | 9.662 | 13 | −140.58546 | −0.017 | 0.0074 |
| VASP | r2scan+rvv10 | 500 | Li2Mn3Cu1O8 | 9.662 | 17 | −133.97282 |  | 0.2912 |
| VASP | r2scan+rvv10 (spin) | 500 | Li2Mn3Cu1O8 | 9.662 | 17 | −140.55126 |  | 0.0201 |
| VASP | r2scan+rvv10 (spin) | 500 | Li2Mn3Cu1O8 | 9.662 | 17 | −140.55138 |  | 0.0191 |
| VASP | r2scan+rvv10 (spin) | 500 | Li2Mn3Cu1O8 | 9.662 | 33 | −140.54858 |  | 0.5860 |
| VASP | r2scan+rvv10 (spin) | 500 | Li2Mn3Cu1O8 | 11.026 | 16 | −139.28889 |  | 1.2674 |
| VASP | r2scan+rvv10 (spin) | 500 | Li2Mn3Cu1O8 | 11.026 | 16 | −139.28892 |  | 1.2678 |
| VASP | r2scan+rvv10 (spin) | 500 | Li2Mn3Cu1O8 | 11.026 | 34 | −139.26266 |  | 1.2780 |
| VASP | r2scan+rvv10 (spin) | 600 | Li2Mn3Cu1O8 | 9.686 | 24 | −140.76628 | −0.030 | 0.0197 |
| VASP | r2scan+rvv10 (spin) | 600 | Li2Mn3Cu1O8 | 9.686 | 46 | −140.76623 | −0.047 | 0.0194 |
| VASP | r2scan+rvv10 (spin) | 500 | Cu6Mn2O8 | 10.965 | 12 | −160.46495 |  | 0.2362 |
| VASP | r2scan+rvv10 (spin) | 600 | Cu6Mn2O8 | 10.842 | 12 | −160.69533 | −0.111 | 0.0052 |
| VASP | r2scan+rvv10 (spin) | 600 | Cu6Mn2O8 | 10.842 | 38 | −160.69600 | −0.031 | 0.0053 |
| VASP | r2scan+rvv10 | 500 | Cu6Mn2O8 | 10.842 | 18 | −156.36164 |  | 0.2980 |
| VASP | r2scan+rvv10 (spin) | 500 | Cu6Mn2O8 | 10.842 | 18 | −160.69996 |  | 0.0270 |
| VASP | r2scan+rvv10 (spin) | 500 | Cu6Mn2O8 | 10.842 | 18 | −160.69996 |  | 0.0248 |
| VASP | r2scan+rvv10 (spin) | 500 | Cu6Mn2O8 | 10.842 | 18 | −160.69843 |  | 0.0235 |
| VASP | r2scan+rvv10 (spin) | 500 | Cu12Mn4O16 | 10.842 | 14 | −321.15024 |  | 0.1934 |
| VASP | r2scan+rvv10 (spin) | 500 | Cu6Mn2O8 | 10.842 | 21 | −160.69886 |  | 0.0243 |
| VASP | r2scan+rvv10 (spin) | 500 | Cu12Mn4O16 | 10.842 | 12 | −320.05165 |  | 0.2803 |
| VASP | r2scan+rvv10 (spin) | 500 | Cu6Mn2O8 | 10.842 | 20 | −160.69890 |  | 0.0241 |
| VASP | r2scan+rvv10 (spin) | 600 | Cu6Mn2O8 | 10.842 | 32 | −160.69613 | −0.103 | 0.0059 |
| VASP | r2scan+rvv10 (spin) | 500 | Li4Mn6Sn2O16 | 10.310 | 8 | −313.40681 |  | 0.1258 |
| VASP | r2scan+rvv10 (spin) | 600 | Li4Mn6Sn2O16 | 10.246 | 8 | −313.51338 | 0.019 | 0.0164 |
| VASP | r2scan+rvv10 (spin) | 600 | Li4Mn6Sn2O16 | 10.246 | 34 | −313.51281 | 0.014 | 0.0177 |
| VASP | r2scan+rvv10 (spin) | 500 | Li4Mn6Sn2O16 | 10.246 | 12 | −313.31755 |  | 0.2942 |
| VASP | r2scan+rvv10 (spin) | 500 | Li4Mn6Sn2O16 | 10.246 | 12 | −313.42698 |  | 0.0225 |
| VASP | r2scan+rvv10 (spin) | 500 | Li4Mn6Sn2O16 | 10.246 | 16 | −313.60717 |  | 0.1507 |
| VASP | r2scan+rvv10 (spin) | 500 | Li4Mn6Sn2O16 | 10.246 | 12 | −313.31362 |  | 0.2841 |
| VASP | r2scan+rvv10 (spin) | 600 | Li4Mn6Sn2O16 | 10.204 | 10 | −313.70940 | 0.002 | 0.0330 |
| VASP | r2scan+rvv10 (spin) | 600 | Li4Mn6Sn2O16 | 10.204 | 28 | −313.70950 | 0.006 | 0.0320 |

Further known sources of error: the choice of spin order or orbital filling.
